# Optical properties: Ti6Sn2PbBr36, polymorph S293

The nominal charges in Ti6Sn2PbBr36 are Ti +4, Sn +4, Pb +4 and Br -1.

Optical properties of Ti6Sn2PbBr36 in polymorph S293
Structure: S293 (Cm), 45 atoms
Method: independent electrons in r²SCAN+rVV10, shifted by 0.76 eV to HSE06's gap
Left out: excitons, local fields (not in the ±; a field response has them), transitions that need a phonon, spin–orbit coupling in the spectrum, bands over 25 eV up


VASP, static dielectric tensor before the shift
     E(ev)        X           Y           Z          XY          YZ          ZX
    0.000000    4.283031    4.266270    4.348858   -0.000000    0.000000    0.025729

VASP, HSE06's levels at the band edges (eV)
 k-point     5 :       0.0000    0.0000    0.5000
  band No.  band energies     occupation
    183      -1.8157      2.00000
    184      -1.7715      2.00000
    185       0.7181      0.00000
    186       1.9361      0.00000
 k-point     1 :       0.0000    0.0000    0.0000
  band No.  band energies     occupation
    183      -1.8361      2.00000
    184      -1.8355      2.00000
    185       0.7125      0.00000
    186       1.9322      0.00000

Direct transitions in r²SCAN+rVV10, with oscillator strengths f along x, y, z
lowest: 1.734 eV at (0, 0, 0.5), (Br p 99%) → (Br p 63% and Pb s 31%), f = 0.0000, 0.0001, 0.0000
lowest with f ≥ 0.05: 1.795 eV at Γ, (Br p 98%) → (Br p 63% and Pb s 31%), f = 0.0043, 0.0000, 0.1051

First and highest prominent peaks of the mean ε₂ below 12 eV
2.88 eV: 0.58, Br p → Br p 62% and Br p → Pb s 30%
4.70 eV: 5.12, Br p → Ti d 65% and Br p → Br p 23%
7.04 eV: 4.78, Br p → Ti d 38% and Br p → Br p 23%

Highest prominent peak of the loss function below 25 eV
21.9 eV: 2.42

Colour of daylight after 10 µm (CIELAB)
after the shift: L* 98, a* -23, b* 119
with no shift: L* 0, a* 2, b* 0

Values (± is the change between k-meshes, and at least the last digit; the spectrum's two meshes share their count along a₂ and a₃)
Gap in r²SCAN+rVV10 (eV): 1.73
Gap in HSE06 (eV): 2.48 ± 0.01
Least direct gap after the shift (eV): 2.49 ± 0.01
Gap in HSE06 with r²SCAN's spin–orbit change (eV): 2.45 ± 0.01
Mean electronic permittivity after the shift: 3.92 ± 0.07
Most that the missing bands could add to it, by the sum rule: 0.08
Mean permittivity with no shift: 4.30
Mean index at 589 nm: 2.096 ± 0.018
Birefringence at 589 nm without local fields: 0.023 ± 0.001
Energy at which absorption first reaches 1 per µm (eV): 2.57 ± 0.01
Absorption 0.5 eV above the least direct gap (1/µm): 3.9 ± 0.4
Exciton's radius in the hydrogen model (Å): 2.0 (under the model's least radius, 8; binding: no value)
Ideal solar efficiency of a 500 nm film (%): 10.4 ± 0.2
Solar limit of a perfect absorber with the same gap (%): 12.9 ± 0.1

Wall time and hardware
Rough PBE steps, only to start the orbitals (for the spectrum), in VASP at 600 eV, 45 atoms of S293 (Cm), 8 k-points, 228 bands: 851 s on 16 CPU cores (AMD EPYC)
r²SCAN+rVV10, self-consistent (for the spectrum), in VASP at 600 eV, 45 atoms of S293 (Cm), 8 k-points, 228 bands: 1334 s on 16 CPU cores (AMD EPYC)
r²SCAN+rVV10, dielectric function at the held density (for the spectrum), in VASP at 600 eV, 45 atoms of S293 (Cm), 6 k-points, 624 bands: 1708 s on 16 CPU cores (AMD EPYC)
r²SCAN+rVV10, dielectric function at the held density (for the spectrum), in VASP at 600 eV, 45 atoms of S293 (Cm), 8 k-points, 624 bands: 2316 s on 16 CPU cores (AMD EPYC)
r²SCAN+rVV10, dipoles at single k-points at the held density (for the spectrum), in VASP at 600 eV, 45 atoms of S293 (Cm), 2 k-points, 240 bands: 601 s on 16 CPU cores (AMD EPYC)
Rough PBE steps, only to start the orbitals (for HSE06's gap), in VASP at 500 eV, 45 atoms of S293 (Cm), 4 k-points, 226 bands: 145 s on 16 CPU cores (AMD EPYC)
r²SCAN, self-consistent (for HSE06's gap), in VASP at 500 eV, 45 atoms of S293 (Cm), 4 k-points, 226 bands: 172 s on 16 CPU cores (AMD EPYC)
r²SCAN, continued with the band edges' points (for HSE06's gap), in VASP at 500 eV, 45 atoms of S293 (Cm), 5 k-points, 228 bands: 220 s on 16 CPU cores (AMD EPYC)
HSE06, self-consistent from converged r²SCAN orbitals (for HSE06's gap), in VASP at 500 eV, 45 atoms of S293 (Cm), 5 k-points, 224 bands: 2864 s on 16 CPU cores (AMD EPYC)
Rough PBE steps, only to start the orbitals (for the error bar of HSE06's gap), in VASP at 500 eV, 45 atoms of S293 (Cm), 2 k-points, 226 bands: 139 s on 16 CPU cores (AMD EPYC)
r²SCAN, self-consistent (for the error bar of HSE06's gap), in VASP at 500 eV, 45 atoms of S293 (Cm), 2 k-points, 226 bands: 190 s on 16 CPU cores (AMD EPYC)
r²SCAN, continued with the band edges' points (for the error bar of HSE06's gap), in VASP at 500 eV, 45 atoms of S293 (Cm), 3 k-points, 228 bands: 276 s on 16 CPU cores (AMD EPYC)
HSE06, self-consistent from converged r²SCAN orbitals (for the error bar of HSE06's gap), in VASP at 500 eV, 45 atoms of S293 (Cm), 3 k-points, 224 bands: 1945 s on 16 CPU cores (AMD EPYC)
Rough PBE steps, only to start the orbitals (for the spin–orbit change), in VASP at 500 eV, 45 atoms of S293 (Cm), 2 k-points, 226 bands: 200 s on 16 CPU cores (Intel(R) Xeon(R) Processor)
r²SCAN, self-consistent (for the spin–orbit change), in VASP at 500 eV, 45 atoms of S293 (Cm), 2 k-points, 226 bands: 251 s on 16 CPU cores (Intel(R) Xeon(R) Processor)
r²SCAN, continued with the band edges' points (for the spin–orbit change), in VASP at 500 eV, 45 atoms of S293 (Cm), 3 k-points, 228 bands: 323 s on 16 CPU cores (Intel(R) Xeon(R) Processor)
Rough PBE steps, only to start the orbitals of spinors (for the spin–orbit change), in VASP at 500 eV, 45 atoms of S293 (Cm), 2 k-points, 452 bands: 888 s on 16 CPU cores (Intel(R) Xeon(R) Processor)
r²SCAN with spin–orbit coupling, self-consistent (for the spin–orbit change), in VASP at 500 eV, 45 atoms of S293 (Cm), 2 k-points, 452 bands: 2158 s on 16 CPU cores (Intel(R) Xeon(R) Processor)
r²SCAN with spin–orbit coupling, continued with the band edges' points (for the spin–orbit change), in VASP at 500 eV, 45 atoms of S293 (Cm), 3 k-points, 452 bands: 3938 s on 16 CPU cores (Intel(R) Xeon(R) Processor)

Further known sources of error: the limited number of empty bands.
